# Phonons of F3-4 in DFT: TaBi6SbF40

Calculated with VASP (r²SCAN+rVV10) and phonopy.

## The displacements

| Run | Atom | Displacement (Å) | Energy above the undisplaced cell (meV) | Restoring force over displacement (eV/Å²) | Electronic steps |
| --- | --- | --- | --- | --- | --- |
| 1 | F 1 | 0.0200 −0.0001 −0.0001 | 0.50 | 2.506 | 12 |
| 2 | F 1 | 0.0068 0.0188 −0.0001 | 3.08 | 16.466 | 10 |
| 3 | F 1 | 0.0045 0.0069 0.0182 | 3.27 | 16.488 | 10 |
| 4 | F 2 | 0.0200 −0.0001 −0.0001 | 1.08 | 5.307 | 10 |
| 5 | F 2 | 0.0068 0.0188 −0.0001 | 3.23 | 16.043 | 12 |
| 6 | F 2 | 0.0045 0.0069 0.0182 | 3.36 | 17.798 | 12 |
| 7 | F 3 | 0.0200 −0.0001 −0.0001 | 1.07 | 5.640 | 10 |
| 8 | F 3 | 0.0068 0.0188 −0.0001 | 3.00 | 14.765 | 10 |
| 9 | F 3 | 0.0045 0.0069 0.0182 | 3.56 | 17.131 | 10 |
| 10 | F 4 | 0.0200 −0.0001 −0.0001 | 0.74 | 3.568 | 12 |
| 11 | F 4 | 0.0068 0.0188 −0.0001 | 3.94 | 18.912 | 12 |
| 12 | F 4 | 0.0045 0.0069 0.0182 | 3.96 | 19.169 | 12 |
| 13 | F 5 | 0.0200 −0.0001 −0.0001 | 4.35 | 22.170 | 10 |
| 14 | F 5 | 0.0068 0.0188 −0.0001 | 1.72 | 8.863 | 10 |
| 15 | F 5 | 0.0045 0.0069 0.0182 | 1.17 | 5.748 | 12 |
| 16 | F 6 | 0.0200 −0.0001 −0.0001 | 1.11 | 5.541 | 12 |
| 17 | F 6 | 0.0068 0.0188 −0.0001 | 1.45 | 6.485 | 10 |
| 18 | F 6 | 0.0045 0.0069 0.0182 | 1.25 | 6.718 | 13 |
| 19 | F 7 | 0.0200 −0.0001 −0.0001 | 1.62 | 7.728 | 12 |
| 20 | F 7 | 0.0068 0.0188 −0.0001 | 1.01 | 5.498 | 10 |
| 21 | F 7 | 0.0045 0.0069 0.0182 | 1.16 | 6.340 | 12 |
| 22 | F 8 | 0.0200 −0.0001 −0.0001 | 1.81 | 8.778 | 12 |
| 23 | F 8 | 0.0068 0.0188 −0.0001 | 0.95 | 5.772 | 12 |
| 24 | F 8 | 0.0045 0.0069 0.0182 | 0.80 | 5.705 | 12 |
| 25 | F 9 | 0.0200 −0.0001 −0.0001 | 2.90 | 13.837 | 13 |
| 26 | F 9 | 0.0068 0.0188 −0.0001 | 1.35 | 5.977 | 10 |
| 27 | F 9 | 0.0045 0.0069 0.0182 | 0.63 | 4.034 | 12 |
| 28 | F 10 | 0.0200 −0.0001 −0.0001 | 0.79 | 5.248 | 10 |
| 29 | F 10 | 0.0068 0.0188 −0.0001 | 1.11 | 6.342 | 12 |
| 30 | F 10 | 0.0045 0.0069 0.0182 | 1.56 | 6.642 | 12 |
| 31 | F 11 | 0.0200 −0.0001 −0.0001 | 2.29 | 11.931 | 12 |
| 32 | F 11 | 0.0068 0.0188 −0.0001 | 1.26 | 5.107 | 10 |
| 33 | F 11 | 0.0045 0.0069 0.0182 | 0.99 | 3.829 | 10 |
| 34 | F 12 | 0.0200 −0.0001 −0.0001 | 2.52 | 14.421 | 10 |
| 35 | F 12 | 0.0068 0.0188 −0.0001 | 1.20 | 5.597 | 10 |
| 36 | F 12 | 0.0045 0.0069 0.0182 | 3.02 | 14.593 | 10 |
| 37 | F 13 | 0.0200 −0.0001 −0.0001 | 1.39 | 6.882 | 10 |
| 38 | F 13 | 0.0068 0.0188 −0.0001 | 1.04 | 4.820 | 10 |
| 39 | F 13 | 0.0045 0.0069 0.0182 | 1.28 | 5.603 | 12 |
| 40 | F 14 | 0.0200 −0.0001 −0.0001 | 0.95 | 3.874 | 12 |
| 41 | F 14 | 0.0068 0.0188 −0.0001 | 3.19 | 15.140 | 10 |
| 42 | F 14 | 0.0045 0.0069 0.0182 | 0.67 | 3.193 | 12 |
| 43 | F 15 | 0.0200 −0.0001 −0.0001 | 0.39 | 2.963 | 10 |
| 44 | F 15 | 0.0068 0.0188 −0.0001 | 3.12 | 16.163 | 10 |
| 45 | F 15 | 0.0045 0.0069 0.0182 | 3.41 | 17.091 | 12 |
| 46 | F 16 | 0.0200 −0.0001 −0.0001 | 2.51 | 13.222 | 10 |
| 47 | F 16 | 0.0068 0.0188 −0.0001 | 1.22 | 5.693 | 12 |
| 48 | F 16 | 0.0045 0.0069 0.0182 | 3.16 | 14.039 | 10 |
| 49 | F 17 | 0.0200 −0.0001 −0.0001 | 1.11 | 3.629 | 10 |
| 50 | F 17 | 0.0068 0.0188 −0.0001 | 3.10 | 15.382 | 12 |
| 51 | F 17 | 0.0045 0.0069 0.0182 | 2.88 | 15.518 | 12 |
| 52 | F 18 | 0.0200 −0.0001 −0.0001 | 0.85 | 3.958 | 10 |
| 53 | F 18 | 0.0068 0.0188 −0.0001 | 3.23 | 16.074 | 10 |
| 54 | F 18 | 0.0045 0.0069 0.0182 | 0.55 | 3.142 | 10 |
| 55 | F 19 | 0.0200 −0.0001 −0.0001 | 1.62 | 8.596 | 10 |
| 56 | F 19 | 0.0068 0.0188 −0.0001 | 1.24 | 5.743 | 12 |
| 57 | F 19 | 0.0045 0.0069 0.0182 | 1.26 | 5.594 | 12 |
| 58 | F 20 | 0.0200 −0.0001 −0.0001 | 1.73 | 6.991 | 12 |
| 59 | F 20 | 0.0068 0.0188 −0.0001 | 1.39 | 5.577 | 10 |
| 60 | F 20 | 0.0045 0.0069 0.0182 | 1.09 | 6.431 | 10 |
| 61 | F 21 | 0.0200 −0.0001 −0.0001 | 0.75 | 2.982 | 10 |
| 62 | F 21 | 0.0068 0.0188 −0.0001 | 3.87 | 20.138 | 10 |
| 63 | F 21 | 0.0045 0.0069 0.0182 | 3.99 | 20.533 | 10 |
| 64 | F 22 | 0.0200 −0.0001 −0.0001 | 1.16 | 6.148 | 10 |
| 65 | F 22 | 0.0068 0.0188 −0.0001 | 3.94 | 20.167 | 12 |
| 66 | F 22 | 0.0045 0.0069 0.0182 | 4.13 | 21.457 | 10 |
| 67 | F 23 | 0.0200 −0.0001 −0.0001 | 1.41 | 7.585 | 12 |
| 68 | F 23 | 0.0068 0.0188 −0.0001 | 3.99 | 19.372 | 12 |
| 69 | F 23 | 0.0045 0.0069 0.0182 | 4.37 | 21.505 | 10 |
| 70 | F 24 | 0.0200 −0.0001 −0.0001 | 0.29 | 2.329 | 12 |
| 71 | F 24 | 0.0068 0.0188 −0.0001 | 2.98 | 14.815 | 10 |
| 72 | F 24 | 0.0045 0.0069 0.0182 | 3.50 | 15.960 | 12 |
| 73 | F 25 | 0.0200 −0.0001 −0.0001 | 2.77 | 14.202 | 12 |
| 74 | F 25 | 0.0068 0.0188 −0.0001 | 1.24 | 6.252 | 12 |
| 75 | F 25 | 0.0045 0.0069 0.0182 | 1.12 | 4.475 | 10 |
| 76 | F 26 | 0.0200 −0.0001 −0.0001 | 1.79 | 9.055 | 12 |
| 77 | F 26 | 0.0068 0.0188 −0.0001 | 1.52 | 8.329 | 10 |
| 78 | F 26 | 0.0045 0.0069 0.0182 | 1.79 | 9.583 | 12 |
| 79 | F 27 | 0.0200 −0.0001 −0.0001 | 1.83 | 7.812 | 12 |
| 80 | F 27 | 0.0068 0.0188 −0.0001 | 1.12 | 5.174 | 12 |
| 81 | F 27 | 0.0045 0.0069 0.0182 | 1.00 | 6.195 | 10 |
| 82 | F 28 | 0.0200 −0.0001 −0.0001 | 2.06 | 10.698 | 12 |
| 83 | F 28 | 0.0068 0.0188 −0.0001 | 1.17 | 6.467 | 10 |
| 84 | F 28 | 0.0045 0.0069 0.0182 | 1.07 | 5.774 | 10 |
| 85 | F 29 | 0.0200 −0.0001 −0.0001 | 3.73 | 17.592 | 10 |
| 86 | F 29 | 0.0068 0.0188 −0.0001 | 1.22 | 7.400 | 12 |
| 87 | F 29 | 0.0045 0.0069 0.0182 | 1.01 | 5.319 | 12 |
| 88 | F 30 | 0.0200 −0.0001 −0.0001 | 1.42 | 7.731 | 10 |
| 89 | F 30 | 0.0068 0.0188 −0.0001 | 1.46 | 7.501 | 12 |
| 90 | F 30 | 0.0045 0.0069 0.0182 | 1.79 | 8.553 | 12 |
| 91 | F 31 | 0.0200 −0.0001 −0.0001 | 2.10 | 10.703 | 10 |
| 92 | F 31 | 0.0068 0.0188 −0.0001 | 0.97 | 4.255 | 10 |
| 93 | F 31 | 0.0045 0.0069 0.0182 | 0.62 | 3.151 | 10 |
| 94 | F 32 | 0.0200 −0.0001 −0.0001 | 2.68 | 14.406 | 13 |
| 95 | F 32 | 0.0068 0.0188 −0.0001 | 1.28 | 6.043 | 12 |
| 96 | F 32 | 0.0045 0.0069 0.0182 | 3.12 | 15.518 | 10 |
| 97 | F 33 | 0.0200 −0.0001 −0.0001 | 1.39 | 6.692 | 10 |
| 98 | F 33 | 0.0068 0.0188 −0.0001 | 1.03 | 4.727 | 12 |
| 99 | F 33 | 0.0045 0.0069 0.0182 | 1.06 | 5.456 | 12 |
| 100 | F 34 | 0.0200 −0.0001 −0.0001 | 1.26 | 4.117 | 10 |
| 101 | F 34 | 0.0068 0.0188 −0.0001 | 3.23 | 14.879 | 12 |
| 102 | F 34 | 0.0045 0.0069 0.0182 | 0.46 | 3.231 | 12 |
| 103 | F 35 | 0.0200 −0.0001 −0.0001 | 0.39 | 2.741 | 10 |
| 104 | F 35 | 0.0068 0.0188 −0.0001 | 3.10 | 15.863 | 10 |
| 105 | F 35 | 0.0045 0.0069 0.0182 | 3.65 | 17.390 | 12 |
| 106 | F 36 | 0.0200 −0.0001 −0.0001 | 2.79 | 13.674 | 10 |
| 107 | F 36 | 0.0068 0.0188 −0.0001 | 1.09 | 5.736 | 12 |
| 108 | F 36 | 0.0045 0.0069 0.0182 | 2.86 | 13.863 | 10 |
| 109 | F 37 | 0.0200 −0.0001 −0.0001 | 0.61 | 3.662 | 12 |
| 110 | F 37 | 0.0068 0.0188 −0.0001 | 2.98 | 14.919 | 10 |
| 111 | F 37 | 0.0045 0.0069 0.0182 | 3.29 | 15.579 | 12 |
| 112 | F 38 | 0.0200 −0.0001 −0.0001 | 0.71 | 3.587 | 10 |
| 113 | F 38 | 0.0068 0.0188 −0.0001 | 3.21 | 16.557 | 10 |
| 114 | F 38 | 0.0045 0.0069 0.0182 | 0.55 | 2.974 | 10 |
| 115 | F 39 | 0.0200 −0.0001 −0.0001 | 1.82 | 8.699 | 12 |
| 116 | F 39 | 0.0068 0.0188 −0.0001 | 1.28 | 5.917 | 10 |
| 117 | F 39 | 0.0045 0.0069 0.0182 | 1.07 | 5.538 | 12 |
| 118 | F 40 | 0.0200 −0.0001 −0.0001 | 1.63 | 7.471 | 12 |
| 119 | F 40 | 0.0068 0.0188 −0.0001 | 1.28 | 5.415 | 12 |
| 120 | F 40 | 0.0045 0.0069 0.0182 | 1.15 | 6.318 | 10 |
| 121 | Sb 41 | 0.0200 −0.0001 −0.0001 | 8.14 | 40.633 | 10 |
| 122 | Sb 41 | 0.0068 0.0188 −0.0001 | 10.52 | 52.373 | 12 |
| 123 | Sb 41 | 0.0045 0.0069 0.0182 | 10.78 | 53.944 | 10 |
| 124 | Ta 42 | 0.0200 −0.0001 −0.0001 | 8.07 | 40.903 | 12 |
| 125 | Ta 42 | 0.0068 0.0188 −0.0001 | 10.54 | 51.756 | 10 |
| 126 | Ta 42 | 0.0045 0.0069 0.0182 | 10.62 | 52.602 | 12 |
| 127 | Bi 43 | 0.0200 −0.0001 −0.0001 | 6.64 | 31.138 | 13 |
| 128 | Bi 43 | 0.0068 0.0188 −0.0001 | 8.36 | 42.000 | 10 |
| 129 | Bi 43 | 0.0045 0.0069 0.0182 | 8.81 | 44.780 | 10 |
| 130 | Bi 44 | 0.0200 −0.0001 −0.0001 | 5.48 | 29.233 | 10 |
| 131 | Bi 44 | 0.0068 0.0188 −0.0001 | 8.13 | 41.289 | 12 |
| 132 | Bi 44 | 0.0045 0.0069 0.0182 | 9.25 | 45.030 | 10 |
| 133 | Bi 45 | 0.0200 −0.0001 −0.0001 | 8.12 | 38.990 | 12 |
| 134 | Bi 45 | 0.0068 0.0188 −0.0001 | 7.90 | 40.850 | 12 |
| 135 | Bi 45 | 0.0045 0.0069 0.0182 | 7.42 | 38.358 | 12 |
| 136 | Bi 46 | 0.0200 −0.0001 −0.0001 | 5.96 | 30.811 | 12 |
| 137 | Bi 46 | 0.0068 0.0188 −0.0001 | 8.42 | 42.869 | 10 |
| 138 | Bi 46 | 0.0045 0.0069 0.0182 | 8.68 | 44.187 | 12 |
| 139 | Bi 47 | 0.0200 −0.0001 −0.0001 | 5.67 | 29.215 | 10 |
| 140 | Bi 47 | 0.0068 0.0188 −0.0001 | 7.93 | 40.559 | 10 |
| 141 | Bi 47 | 0.0045 0.0069 0.0182 | 8.94 | 44.753 | 12 |
| 142 | Bi 48 | 0.0200 −0.0001 −0.0001 | 7.73 | 38.700 | 10 |
| 143 | Bi 48 | 0.0068 0.0188 −0.0001 | 7.96 | 41.145 | 10 |
| 144 | Bi 48 | 0.0045 0.0069 0.0182 | 7.96 | 38.495 | 12 |
| 145 | F 1 | −0.0200 0.0001 0.0001 | 0.48 | 2.461 | 10 |
| 146 | F 1 | −0.0068 −0.0188 0.0001 | 3.28 | 15.367 | 12 |
| 147 | F 1 | −0.0045 −0.0069 −0.0182 | 3.10 | 15.338 | 12 |
| 148 | F 2 | −0.0200 0.0001 0.0001 | 1.07 | 5.375 | 12 |
| 149 | F 2 | −0.0068 −0.0188 0.0001 | 3.00 | 15.077 | 10 |
| 150 | F 2 | −0.0045 −0.0069 −0.0182 | 3.51 | 16.596 | 13 |
| 151 | F 3 | −0.0200 0.0001 0.0001 | 1.17 | 5.483 | 10 |
| 152 | F 3 | −0.0068 −0.0188 0.0001 | 3.10 | 15.736 | 10 |
| 153 | F 3 | −0.0045 −0.0069 −0.0182 | 3.59 | 18.551 | 12 |
| 154 | F 4 | −0.0200 0.0001 0.0001 | 0.69 | 3.592 | 10 |
| 155 | F 4 | −0.0068 −0.0188 0.0001 | 3.91 | 20.345 | 12 |
| 156 | F 4 | −0.0045 −0.0069 −0.0182 | 4.00 | 20.733 | 10 |
| 157 | F 5 | −0.0200 0.0001 0.0001 | 4.25 | 20.824 | 10 |
| 158 | F 5 | −0.0068 −0.0188 0.0001 | 1.83 | 8.880 | 10 |
| 159 | F 5 | −0.0045 −0.0069 −0.0182 | 1.10 | 5.635 | 12 |
| 160 | F 6 | −0.0200 0.0001 0.0001 | 1.14 | 5.590 | 10 |
| 161 | F 6 | −0.0068 −0.0188 0.0001 | 1.14 | 6.456 | 12 |
| 162 | F 6 | −0.0045 −0.0069 −0.0182 | 1.47 | 6.750 | 10 |
| 163 | F 7 | −0.0200 0.0001 0.0001 | 1.51 | 7.865 | 10 |
| 164 | F 7 | −0.0068 −0.0188 0.0001 | 1.18 | 5.486 | 12 |
| 165 | F 7 | −0.0045 −0.0069 −0.0182 | 1.39 | 6.479 | 10 |
| 166 | F 8 | −0.0200 0.0001 0.0001 | 1.66 | 8.528 | 12 |
| 167 | F 8 | −0.0068 −0.0188 0.0001 | 1.35 | 5.718 | 10 |
| 168 | F 8 | −0.0045 −0.0069 −0.0182 | 1.48 | 5.611 | 10 |
| 169 | F 9 | −0.0200 0.0001 0.0001 | 2.79 | 14.642 | 10 |
| 170 | F 9 | −0.0068 −0.0188 0.0001 | 1.05 | 6.049 | 12 |
| 171 | F 9 | −0.0045 −0.0069 −0.0182 | 1.04 | 4.254 | 10 |
| 172 | F 10 | −0.0200 0.0001 0.0001 | 1.32 | 5.229 | 12 |
| 173 | F 10 | −0.0068 −0.0188 0.0001 | 1.42 | 6.250 | 10 |
| 174 | F 10 | −0.0045 −0.0069 −0.0182 | 1.11 | 6.751 | 12 |
| 175 | F 11 | −0.0200 0.0001 0.0001 | 2.51 | 12.096 | 12 |
| 176 | F 11 | −0.0068 −0.0188 0.0001 | 0.79 | 5.102 | 10 |
| 177 | F 11 | −0.0045 −0.0069 −0.0182 | 0.54 | 3.870 | 10 |
| 178 | F 12 | −0.0200 0.0001 0.0001 | 3.05 | 13.511 | 12 |
| 179 | F 12 | −0.0068 −0.0188 0.0001 | 1.03 | 5.521 | 10 |
| 180 | F 12 | −0.0045 −0.0069 −0.0182 | 2.61 | 13.532 | 10 |
| 181 | F 13 | −0.0200 0.0001 0.0001 | 1.36 | 6.908 | 10 |
| 182 | F 13 | −0.0068 −0.0188 0.0001 | 0.87 | 4.775 | 12 |
| 183 | F 13 | −0.0045 −0.0069 −0.0182 | 0.97 | 5.636 | 10 |
| 184 | F 14 | −0.0200 0.0001 0.0001 | 0.58 | 3.776 | 10 |
| 185 | F 14 | −0.0068 −0.0188 0.0001 | 3.09 | 16.238 | 10 |
| 186 | F 14 | −0.0045 −0.0069 −0.0182 | 0.61 | 3.182 | 10 |
| 187 | F 15 | −0.0200 0.0001 0.0001 | 0.81 | 3.088 | 10 |
| 188 | F 15 | −0.0068 −0.0188 0.0001 | 3.11 | 14.997 | 12 |
| 189 | F 15 | −0.0045 −0.0069 −0.0182 | 3.16 | 15.815 | 12 |
| 190 | F 16 | −0.0200 0.0001 0.0001 | 2.92 | 13.997 | 10 |
| 191 | F 16 | −0.0068 −0.0188 0.0001 | 1.06 | 5.744 | 12 |
| 192 | F 16 | −0.0045 −0.0069 −0.0182 | 2.68 | 15.202 | 13 |
| 193 | F 17 | −0.0200 0.0001 0.0001 | 0.33 | 3.553 | 10 |
| 194 | F 17 | −0.0068 −0.0188 0.0001 | 3.28 | 16.620 | 12 |
| 195 | F 17 | −0.0045 −0.0069 −0.0182 | 3.58 | 16.837 | 10 |
| 196 | F 18 | −0.0200 0.0001 0.0001 | 0.72 | 3.962 | 12 |
| 197 | F 18 | −0.0068 −0.0188 0.0001 | 2.97 | 14.929 | 10 |
| 198 | F 18 | −0.0045 −0.0069 −0.0182 | 0.69 | 3.018 | 12 |
| 199 | F 19 | −0.0200 0.0001 0.0001 | 1.86 | 8.793 | 10 |
| 200 | F 19 | −0.0068 −0.0188 0.0001 | 1.04 | 5.602 | 12 |
| 201 | F 19 | −0.0045 −0.0069 −0.0182 | 1.00 | 5.763 | 10 |
| 202 | F 20 | −0.0200 0.0001 0.0001 | 1.07 | 7.024 | 10 |
| 203 | F 20 | −0.0068 −0.0188 0.0001 | 0.84 | 5.589 | 12 |
| 204 | F 20 | −0.0045 −0.0069 −0.0182 | 1.44 | 6.271 | 12 |
| 205 | F 21 | −0.0200 0.0001 0.0001 | 0.46 | 2.989 | 10 |
| 206 | F 21 | −0.0068 −0.0188 0.0001 | 3.90 | 18.702 | 12 |
| 207 | F 21 | −0.0045 −0.0069 −0.0182 | 3.96 | 19.249 | 10 |
| 208 | F 22 | −0.0200 0.0001 0.0001 | 1.32 | 6.312 | 10 |
| 209 | F 22 | −0.0068 −0.0188 0.0001 | 3.82 | 18.649 | 11 |
| 210 | F 22 | −0.0045 −0.0069 −0.0182 | 4.09 | 19.678 | 12 |
| 211 | F 23 | −0.0200 0.0001 0.0001 | 1.57 | 7.357 | 10 |
| 212 | F 23 | −0.0068 −0.0188 0.0001 | 4.07 | 20.909 | 13 |
| 213 | F 23 | −0.0045 −0.0069 −0.0182 | 4.55 | 23.122 | 10 |
| 214 | F 24 | −0.0200 0.0001 0.0001 | 0.65 | 2.377 | 12 |
| 215 | F 24 | −0.0068 −0.0188 0.0001 | 3.13 | 15.803 | 12 |
| 216 | F 24 | −0.0045 −0.0069 −0.0182 | 3.10 | 17.038 | 10 |
| 217 | F 25 | −0.0200 0.0001 0.0001 | 2.75 | 13.421 | 10 |
| 218 | F 25 | −0.0068 −0.0188 0.0001 | 1.26 | 6.246 | 12 |
| 219 | F 25 | −0.0045 −0.0069 −0.0182 | 0.66 | 4.408 | 10 |
| 220 | F 26 | −0.0200 0.0001 0.0001 | 1.81 | 8.897 | 10 |
| 221 | F 26 | −0.0068 −0.0188 0.0001 | 1.79 | 8.204 | 10 |
| 222 | F 26 | −0.0045 −0.0069 −0.0182 | 2.05 | 9.573 | 10 |
| 223 | F 27 | −0.0200 0.0001 0.0001 | 1.34 | 7.971 | 12 |
| 224 | F 27 | −0.0068 −0.0188 0.0001 | 0.97 | 5.278 | 10 |
| 225 | F 27 | −0.0045 −0.0069 −0.0182 | 1.46 | 6.146 | 10 |
| 226 | F 28 | −0.0200 0.0001 0.0001 | 2.08 | 9.963 | 12 |
| 227 | F 28 | −0.0068 −0.0188 0.0001 | 1.43 | 6.560 | 12 |
| 228 | F 28 | −0.0045 −0.0069 −0.0182 | 1.21 | 5.627 | 13 |
| 229 | F 29 | −0.0200 0.0001 0.0001 | 3.58 | 18.963 | 13 |
| 230 | F 29 | −0.0068 −0.0188 0.0001 | 1.74 | 7.445 | 10 |
| 231 | F 29 | −0.0045 −0.0069 −0.0182 | 1.13 | 5.359 | 12 |
| 232 | F 30 | −0.0200 0.0001 0.0001 | 1.66 | 7.725 | 10 |
| 233 | F 30 | −0.0068 −0.0188 0.0001 | 1.56 | 7.572 | 10 |
| 234 | F 30 | −0.0045 −0.0069 −0.0182 | 1.62 | 8.492 | 12 |
| 235 | F 31 | −0.0200 0.0001 0.0001 | 2.19 | 10.776 | 12 |
| 236 | F 31 | −0.0068 −0.0188 0.0001 | 0.74 | 4.299 | 12 |
| 237 | F 31 | −0.0045 −0.0069 −0.0182 | 0.65 | 3.162 | 10 |
| 238 | F 32 | −0.0200 0.0001 0.0001 | 2.93 | 13.618 | 10 |
| 239 | F 32 | −0.0068 −0.0188 0.0001 | 1.16 | 6.123 | 12 |
| 240 | F 32 | −0.0045 −0.0069 −0.0182 | 2.86 | 14.413 | 10 |
| 241 | F 33 | −0.0200 0.0001 0.0001 | 1.28 | 6.640 | 10 |
| 242 | F 33 | −0.0068 −0.0188 0.0001 | 0.88 | 4.803 | 12 |
| 243 | F 33 | −0.0045 −0.0069 −0.0182 | 1.11 | 5.407 | 12 |
| 244 | F 34 | −0.0200 0.0001 0.0001 | 0.35 | 3.941 | 13 |
| 245 | F 34 | −0.0068 −0.0188 0.0001 | 2.93 | 15.970 | 12 |
| 246 | F 34 | −0.0045 −0.0069 −0.0182 | 0.85 | 3.278 | 10 |
| 247 | F 35 | −0.0200 0.0001 0.0001 | 0.75 | 2.998 | 10 |
| 248 | F 35 | −0.0068 −0.0188 0.0001 | 3.01 | 14.754 | 10 |
| 249 | F 35 | −0.0045 −0.0069 −0.0182 | 3.04 | 16.151 | 12 |
| 250 | F 36 | −0.0200 0.0001 0.0001 | 2.85 | 14.503 | 12 |
| 251 | F 36 | −0.0068 −0.0188 0.0001 | 1.19 | 5.677 | 10 |
| 252 | F 36 | −0.0045 −0.0069 −0.0182 | 2.88 | 14.901 | 10 |
| 253 | F 37 | −0.0200 0.0001 0.0001 | 0.83 | 3.513 | 12 |
| 254 | F 37 | −0.0068 −0.0188 0.0001 | 3.23 | 16.144 | 10 |
| 255 | F 37 | −0.0045 −0.0069 −0.0182 | 3.18 | 16.843 | 13 |
| 256 | F 38 | −0.0200 0.0001 0.0001 | 0.75 | 3.761 | 10 |
| 257 | F 38 | −0.0068 −0.0188 0.0001 | 3.16 | 15.397 | 12 |
| 258 | F 38 | −0.0045 −0.0069 −0.0182 | 0.64 | 2.939 | 10 |
| 259 | F 39 | −0.0200 0.0001 0.0001 | 1.70 | 8.920 | 12 |
| 260 | F 39 | −0.0068 −0.0188 0.0001 | 1.07 | 5.790 | 10 |
| 261 | F 39 | −0.0045 −0.0069 −0.0182 | 1.14 | 5.544 | 10 |
| 262 | F 40 | −0.0200 0.0001 0.0001 | 1.32 | 7.376 | 12 |
| 263 | F 40 | −0.0068 −0.0188 0.0001 | 0.88 | 5.406 | 12 |
| 264 | F 40 | −0.0045 −0.0069 −0.0182 | 1.33 | 6.195 | 12 |
| 265 | Sb 41 | −0.0200 0.0001 0.0001 | 8.16 | 40.897 | 12 |
| 266 | Sb 41 | −0.0068 −0.0188 0.0001 | 10.41 | 52.401 | 10 |
| 267 | Sb 41 | −0.0045 −0.0069 −0.0182 | 10.85 | 54.230 | 13 |
| 268 | Ta 42 | −0.0200 0.0001 0.0001 | 8.49 | 41.909 | 10 |
| 269 | Ta 42 | −0.0068 −0.0188 0.0001 | 10.15 | 51.709 | 12 |
| 270 | Ta 42 | −0.0045 −0.0069 −0.0182 | 10.38 | 52.447 | 12 |
| 271 | Bi 43 | −0.0200 0.0001 0.0001 | 5.81 | 31.106 | 12 |
| 272 | Bi 43 | −0.0068 −0.0188 0.0001 | 8.47 | 42.142 | 12 |
| 273 | Bi 43 | −0.0045 −0.0069 −0.0182 | 9.09 | 44.754 | 13 |
| 274 | Bi 44 | −0.0200 0.0001 0.0001 | 6.21 | 29.271 | 10 |
| 275 | Bi 44 | −0.0068 −0.0188 0.0001 | 8.33 | 41.053 | 12 |
| 276 | Bi 44 | −0.0045 −0.0069 −0.0182 | 8.79 | 45.230 | 12 |
| 277 | Bi 45 | −0.0200 0.0001 0.0001 | 7.49 | 39.031 | 10 |
| 278 | Bi 45 | −0.0068 −0.0188 0.0001 | 8.41 | 40.746 | 13 |
| 279 | Bi 45 | −0.0045 −0.0069 −0.0182 | 7.91 | 38.269 | 13 |
| 280 | Bi 46 | −0.0200 0.0001 0.0001 | 6.35 | 30.706 | 12 |
| 281 | Bi 46 | −0.0068 −0.0188 0.0001 | 8.74 | 42.943 | 12 |
| 282 | Bi 46 | −0.0045 −0.0069 −0.0182 | 8.95 | 43.951 | 12 |
| 283 | Bi 47 | −0.0200 0.0001 0.0001 | 6.02 | 29.158 | 12 |
| 284 | Bi 47 | −0.0068 −0.0188 0.0001 | 8.30 | 40.541 | 12 |
| 285 | Bi 47 | −0.0045 −0.0069 −0.0182 | 8.98 | 44.842 | 12 |
| 286 | Bi 48 | −0.0200 0.0001 0.0001 | 7.75 | 38.644 | 12 |
| 287 | Bi 48 | −0.0068 −0.0188 0.0001 | 8.52 | 41.255 | 10 |
| 288 | Bi 48 | −0.0045 −0.0069 −0.0182 | 7.43 | 38.511 | 10 |

## The run that the report quotes

```
DAV:   6    -0.641554412912E+03   -0.87988E-04   -0.55753E-03  7680   0.859E-01    0.493E-01
DAV:   7    -0.641554573805E+03   -0.16089E-03   -0.10034E-03  7668   0.182E-01    0.197E-01
DAV:   8    -0.641554474444E+03    0.99362E-04   -0.12856E-04  7488   0.163E-01    0.950E-02
DAV:   9    -0.641554454096E+03    0.20348E-04   -0.88811E-05  7860   0.629E-02    0.432E-02
DAV:  10    -0.641554449524E+03    0.45715E-05   -0.84049E-06  4640   0.205E-02    0.267E-02
DAV:  11    -0.641554445847E+03    0.36774E-05   -0.21712E-06  2980   0.205E-02    0.148E-02
DAV:  12    -0.641554444975E+03    0.87139E-06   -0.64759E-06  3928   0.193E-02
   1 F= -.64155444E+03 E0= -.64155444E+03  d E =-.154033-166
```

```
  FREE ENERGIE OF THE ION-ELECTRON SYSTEM (eV)
  ---------------------------------------------------
  free  energy   TOTEN  =      -641.55444498 eV

  energy  without entropy=     -641.55444498  energy(sigma->0) =     -641.55444498
 POSITION                                       TOTAL-FORCE (eV/Angst)
 -----------------------------------------------------------------------------------
      4.94592      4.38330      8.27322         0.002203      0.011528      0.002142
      6.32818      3.07279      1.13046        -0.007676     -0.020201      0.007645
      3.66545      3.81266      1.12219         0.004652     -0.007319     -0.003137
      5.60653      1.40673      3.34289         0.070371      0.355483      0.226004
      3.16843      6.68168      1.07596         0.009880      0.002846     -0.009161
      4.38708      7.23379      8.07188         0.001716     -0.011017      0.011742
     11.43286      9.95437      8.15850        -0.003273      0.005214     -0.000843
      5.23657      4.27579      3.37102        -0.001490      0.002937      0.012039
      8.59867      4.83906      1.03940        -0.008023     -0.015573      0.014297
      7.88285      3.26311      3.56738         0.011123     -0.006491     -0.016418
      8.65243     10.83999      8.23485         0.006688     -0.013630     -0.015483
      2.47500      5.21070      3.42396         0.018685     -0.014186     -0.006363
      5.81947      5.79353      1.09863        -0.001719     -0.011971     -0.006013
      4.60602      7.02116      3.47262        -0.008246     -0.007213      0.004260
      8.26783      4.97056      5.88676         0.009507     -0.000848     -0.002845
      5.52485      5.84559      5.83197         0.008578     -0.008350     -0.014446
      7.60869      3.42107      8.15177        -0.018247      0.012940      0.013294
      3.40848      4.04689      5.76355        -0.002970     -0.004239      0.007093
     12.11653     11.37444      5.77956         0.005470     -0.005523     -0.008599
      6.05040      3.07919      5.86036        -0.018013     -0.007712      0.013786
      6.72693      9.05453      8.31340        -0.007661      0.003729     -0.000451
      7.98684      7.74192      1.19232         0.143368      0.305614      0.204980
      5.34265      8.37279      1.02117        -0.004083     -0.004477     -0.005216
      7.29707      6.07278      3.39551         0.004172     -0.018614     -0.016644
      1.40609      2.04002      1.20605         0.003214     -0.002652     -0.010946
      6.05917     11.72428      8.17349        -0.001409      0.011367      0.001016
      9.84185      5.34763      8.15256        -0.011639     -0.001844      0.020135
      6.94884      8.92686      3.32055         0.037732      0.058781     -0.004644
     10.10142      9.43918      1.11329         0.164841      0.086641     -0.125523
      9.48575      7.99104      3.44147        -0.076741      0.166786     -0.139516
      7.04360      6.17216      8.26044        -0.003710     -0.010300      0.010811
      4.16691      9.80210      3.40454        -0.002369     -0.004002     -0.007228
      4.17595      1.08691      1.15988        -0.009265      0.035869     -0.011003
      2.96132      2.40342      3.51690        -0.016052      0.001724      0.011967
      9.91760      9.59181      5.85262         0.006004     -0.001453     -0.018523
      7.20491     10.47688      5.80426         0.003130      0.007891     -0.003135
      9.27583      8.05013      8.12874         0.006046     -0.000876     -0.007357
      5.11481      8.65483      5.73505        -0.001402      0.004852      0.002246
     10.44775      6.77972      5.74945        -0.004198     -0.004395      0.008788
      7.72018      7.70277      5.82564        -0.006718     -0.009958      0.015080
      8.65833      9.15522      2.23769        -0.326389     -0.999742     -0.115044
      4.58315      7.03133     -0.03066         0.014591     -0.013905      0.016514
      7.09156      4.49146      2.25301        -0.001941      0.076611      0.012896
     10.35414     11.12727      7.00564         0.018727     -0.005546      0.010376
      4.02015      5.51732      4.60523        -0.023722      0.037388      0.003343
      2.88723      2.42809     -0.02605        -0.014075      0.034086     -0.028293
      8.73609      6.51640      7.01345         0.011538      0.016533     -0.024166
      5.68286     10.15728      4.59886         0.018794     -0.026782     -0.029454
 -----------------------------------------------------------------------------------
    total drift:                               -0.000515      0.003004     -0.002957
```

## Frequencies at the wave vectors that the supercell holds, in THz

Further known sources of error: the phonons' missing dipole–dipole term.
